# Phonons of Cu3I4 in DFT: Be3V3Cu2IO12

Calculated with VASP (r²SCAN+rVV10) and phonopy.

## The displacements

| Run | Atom | Displacement (Å) | Energy above the undisplaced cell (meV) | Restoring force over displacement (eV/Å²) | Electronic steps |
| --- | --- | --- | --- | --- | --- |
| 1 | Cu 1 | 0.0115 0.0115 0.0115 | 0.80 | 3.933 | 17 |
| 2 | I 13 | 0.0115 0.0115 0.0115 | 1.27 | 6.263 | 20 |
| 3 | Cu 1 | −0.0115 −0.0115 −0.0115 | 0.85 | 4.299 | 17 |
| 4 | I 13 | −0.0115 −0.0115 −0.0115 | 1.14 | 5.866 | 16 |

## The run that the report quotes

```
DAV:  14    -0.522183491128E+03    0.14028E-04   -0.16807E-04  9296   0.110E-01    0.747E-02
DAV:  15    -0.522183492262E+03   -0.11339E-05   -0.44835E-05 10568   0.250E-02    0.690E-02
DAV:  16    -0.522183494301E+03   -0.20392E-05   -0.12997E-06  4632   0.172E-02    0.725E-02
DAV:  17    -0.522183478438E+03    0.15863E-04   -0.29580E-05 11296   0.733E-02    0.280E-02
DAV:  18    -0.522183476185E+03    0.22524E-05   -0.17445E-05 11744   0.342E-02    0.185E-02
DAV:  19    -0.522183474817E+03    0.13684E-05   -0.22265E-06  4592   0.187E-02    0.136E-02
DAV:  20    -0.522183474343E+03    0.47429E-06   -0.93799E-07  4244   0.668E-03
   1 F= -.52218347E+03 E0= -.52212507E+03  d E =-.116811E+00
```

```
  FREE ENERGIE OF THE ION-ELECTRON SYSTEM (eV)
  ---------------------------------------------------
  free  energy   TOTEN  =      -522.18347434 eV

  energy  without entropy=     -522.06666286  energy(sigma->0) =     -522.12506860
 POSITION                                       TOTAL-FORCE (eV/Angst)
 -----------------------------------------------------------------------------------
      5.88339      5.88339     -2.94169        -0.001089      0.000421      0.000148
     11.76678      5.88339     -2.94169        -0.009575      0.011021      0.009609
      5.88339      0.00000     -2.94169         0.000566      0.000042     -0.000606
      5.88339      5.88339      2.94169        -0.000021     -0.000123     -0.000176
      2.94169      0.00000      0.00000         0.000148      0.000421     -0.001089
      8.82508      0.00000      0.00000        -0.000176     -0.000123     -0.000021
      8.82508      0.00000     -5.88339        -0.000606      0.000042      0.000566
      8.82508      5.88339      0.00000         0.009609      0.011021     -0.009575
      5.88339     -2.94169     -5.88339        -0.000073      0.000121     -0.000073
      5.88339      2.94169      0.00000        -0.000292     -0.000224      0.000982
      5.88339      2.94169     -5.88339         0.036813      0.034236      0.036813
     11.76678      2.94169     -5.88339         0.000982     -0.000224     -0.000292
     10.27294      7.40032     -1.49384        -0.069695     -0.083405     -0.069695
     10.26139      1.50539     -7.38878        -0.005764      0.005760     -0.005794
     10.26139      1.50539     -1.50539        -0.005841      0.006047     -0.005841
      4.37800      1.50539     -1.50539        -0.005794      0.005760     -0.005764
      7.38878     -1.50539     -1.50539         0.005348     -0.005212     -0.005940
      1.50539     -1.50539     -1.50539         0.013780      0.001830     -0.004800
      7.38878      4.37800     -1.50539         0.014277      0.002179     -0.005907
      7.38878     -1.50539     -7.38878         0.004880     -0.005365     -0.005494
      1.50539      1.50539      1.50539         0.009891      0.004711      0.009891
      7.38878      1.50539      1.50539         0.005396      0.006483      0.005133
      7.38878      1.50539     -4.37800         0.014241      0.004667      0.014241
      7.38878      7.38878      1.50539         0.005133      0.006483      0.005396
      4.37800      4.37800      1.50539        -0.005940     -0.005212      0.005348
      4.37800     -1.50539     -4.37800        -0.005494     -0.005365      0.004880
     10.26139      4.37800     -4.37800        -0.005907      0.002179      0.014277
      4.37800      4.37800     -4.37800        -0.004800      0.001830      0.013780
 -----------------------------------------------------------------------------------
    total drift:                               -0.000478      0.000450     -0.000488
```

## Frequencies at the wave vectors that the supercell holds, in THz

(0.500, 0.500, 0.000): 1.14 1.24 1.24 1.30 1.75 1.83 1.83 2.06 2.16 3.35 3.38 3.38 4.50 4.59 4.70 4.77 4.77 4.83 4.85 4.99 4.99

Further known sources of error: the electrons' incomplete convergence.
